# Searches of neighbouring compositions: Sr2SnB12O21

DFT here is VASP in r²SCAN+rVV10. “The potential” is a learned interatomic potential.

SrSnB8O14, as DFT relaxed it:
Pmn21; a 10.751, b 8.856, c 4.228, α 90.0, β 90.0, γ 90.0
Sr 2a 0.000 0.854 0.629
Sn 2a 0.500 0.652 0.219
B 4b 0.377 0.914 0.662
B 4b 0.121 0.588 0.163
B 4b 0.248 0.662 0.637
B 4b 0.251 0.840 0.133
O 4b 0.222 0.685 0.991
O 4b 0.279 0.817 0.493
O 4b 0.363 0.892 0.998
O 4b 0.136 0.616 0.495
O 4b 0.357 0.570 0.583
O 4b 0.140 0.928 0.088
O 2a 0.500 0.863 0.554
O 2a 0.000 0.634 0.053
Sr has 9 O at 2.54–2.81 Å; Sn has 3 O at 2.29–2.35 Å; B has 4 O at 1.41–1.57 Å.

The relaxation of SrSnB8O14 on the coarser k-mesh, printed by the script:
step   energy/eV  volume/Å³  force/(eV/Å)  pressure/GPa  cycles
   1   -492.8124    399.531        0.1345         1.743      14
   2  -492.83565    402.603        0.0142        -0.057      11

VASP's OSZICAR for SrSnB8O14, on the final 6×3×2 k-mesh:
       N       E                     dE             d eps       ncg     rms          rms(c)
DAV:   1    -0.492861864995E+03   -0.49286E+03   -0.11591E+01 10968   0.225E+01    0.165E+01
DAV:   2    -0.492838623246E+03    0.23242E-01   -0.82921E-01 11408   0.598E+00    0.120E+01
DAV:   3    -0.492889504514E+03   -0.50881E-01   -0.70231E-01 11272   0.592E+00    0.997E+00
DAV:   4    -0.492834426693E+03    0.55078E-01   -0.21008E-01 10856   0.278E+00    0.749E-01
DAV:   5    -0.492836128035E+03   -0.17013E-02   -0.40608E-02 11728   0.120E+00    0.295E-01
DAV:   6    -0.492836144896E+03   -0.16861E-04   -0.22922E-03 11624   0.384E-01    0.601E-01
DAV:   7    -0.492836054924E+03    0.89973E-04   -0.73287E-04 10432   0.332E-01    0.375E-01
DAV:   8    -0.492836009097E+03    0.45826E-04   -0.28350E-04  9352   0.868E-02    0.104E-01
DAV:   9    -0.492835937997E+03    0.71101E-04   -0.42762E-05  6592   0.754E-02    0.262E-02
DAV:  10    -0.492835933441E+03    0.45557E-05   -0.13967E-05  5320   0.601E-02
   1 F= -.49283593E+03 E0= -.49283593E+03  d E =-.170804E-22

The lowest states of the two searches for Sr2SnB10O18, in the potential:
group  atoms  Å³/atom  meV/atom
P1        62    12.22       0.0
P1        62    11.95       0.1
P1        62    12.23       1.5
P1        62    11.67       5.2
P1        62    11.81       5.3
P1        62    11.85       5.3
P1        62    11.78       7.1
P1        62    11.86       7.8
P1        62    11.67       8.8
P1        62    10.81      11.2
P1        62    11.85      11.5
P1        62    10.99      12.7

The lowest of them:
P1; a 7.714, b 9.486, c 11.568, α 66.1, β 85.4, γ 78.4
Sr 0.495 0.815 0.716
Sr 0.536 0.585 0.307
Sr 0.986 0.152 0.262
Sr 0.659 0.399 0.731
Sn 0.986 0.940 0.800
Sn 0.992 0.797 0.156
B 0.490 0.276 0.550
B 0.990 0.455 0.927
B 0.011 0.254 0.826
B 0.350 0.053 0.405
B 0.735 0.532 0.049
B 0.637 0.043 0.511
B 0.237 0.262 0.049
B 0.308 0.351 0.336
B 0.299 0.486 0.870
B 0.285 0.823 0.379
B 0.244 0.351 0.682
B 0.376 0.970 0.138
B 0.571 0.313 0.186
B 0.775 0.276 0.446
B 0.814 0.761 0.569
B 0.679 0.807 0.989
B 0.363 0.913 0.935
B 0.122 0.630 0.531
B 0.661 0.040 0.171
B 0.978 0.478 0.324
O 0.534 0.109 0.593
O 0.838 0.563 0.946
O 0.187 0.245 0.790
O 0.514 0.989 0.452
O 0.262 0.202 0.358
O 0.923 0.364 0.867
O 0.067 0.340 0.051
O 0.379 0.362 0.441
O 0.254 0.894 0.859
O 0.274 0.671 0.462
O 0.119 0.478 0.611
O 0.309 0.936 0.040
O 0.571 0.167 0.196
O 0.921 0.333 0.384
O 0.857 0.613 0.286
O 0.837 0.990 0.190
O 0.422 0.561 0.798
O 0.344 0.838 0.262
O 0.914 0.158 0.811
O 0.565 0.961 0.132
O 0.719 0.380 0.130
O 0.738 0.158 0.419
O 0.980 0.747 0.509
O 0.546 0.897 0.903
O 0.667 0.341 0.517
O 0.441 0.397 0.230
O 0.839 0.846 0.985
O 0.712 0.654 0.612
O 0.239 0.947 0.413
O 0.121 0.543 0.853
O 0.268 0.112 0.139
O 0.418 0.324 0.653
O 0.358 0.333 0.965
O 0.151 0.475 0.293
O 0.644 0.658 0.074
O 0.762 0.903 0.584
Sr has 6 to 8 O at 2.35–2.83 Å; Sn has 3 O at 2.09–2.27 Å; B has 3 or 4 O at 1.32–1.57 Å.

The lowest states of the two searches for SrSnB8O14, in the potential:
group  atoms  Å³/atom  meV/atom
Pmn21     48     8.32       0.0
P21       48     8.32       0.1
P21       48     8.32       0.3
Pmn21     48     8.32       0.3
Pm        24     8.32       0.5
Pm        24     8.32       0.5
Pm        48     8.32       2.7
Cc        48     8.32       2.7
Pm        48     8.35       2.8
Pm        48     8.35       2.8
P1        48     8.37       9.9
P1        48     8.37       9.9

The lowest of them:
Pmn21; a 10.732, b 8.832, c 4.215, α 90.0, β 90.0, γ 90.0
Sr 2a 0.000 0.146 0.371
Sn 2a 0.500 0.348 0.779
B 4b 0.377 0.086 0.338
B 4b 0.121 0.412 0.837
B 4b 0.248 0.337 0.363
B 4b 0.250 0.160 0.866
O 4b 0.222 0.315 0.009
O 4b 0.279 0.183 0.507
O 4b 0.363 0.108 0.002
O 4b 0.136 0.383 0.505
O 4b 0.357 0.430 0.418
O 4b 0.140 0.072 0.912
O 2a 0.500 0.137 0.446
O 2a 0.000 0.365 0.948
Sr has 9 O at 2.53–2.80 Å; Sn has 3 O at 2.28–2.33 Å; B has 4 O at 1.41–1.56 Å.

The lowest states of the two searches for SrSnB6O11, in the potential:
group  atoms  Å³/atom  meV/atom
P1        19    12.34       0.0
P1        19    10.73       3.7
P1        38    11.11       6.5
P1        19    10.77      10.1
P1        19    12.38      10.1
P1        38    11.02      10.4
P1        38    11.15      10.7
P1        38    11.31      10.8
P1        19    11.84      11.9
P1        19    12.68      11.9
P1        19    13.32      13.1
P1        19    12.72      14.3

The lowest of them:
P1; a 6.530, b 6.551, c 6.817, α 69.6, β 72.7, γ 60.2
Sr 0.902 0.422 0.557
Sn 0.464 0.252 0.022
B 0.795 0.972 0.658
B 0.962 0.645 0.988
B 0.231 0.766 0.547
B 0.720 0.423 0.126
B 0.441 0.340 0.507
B 0.500 0.939 0.533
O 0.192 0.602 0.954
O 0.730 0.383 0.940
O 0.231 0.559 0.547
O 0.026 0.974 0.563
O 0.451 0.765 0.517
O 0.338 0.170 0.537
O 0.733 0.866 0.539
O 0.875 0.492 0.158
O 0.552 0.379 0.286
O 0.613 0.230 0.654
O 0.791 0.835 0.876
Sr has 8 O at 2.47–2.70 Å; Sn has 3 O at 2.08–2.43 Å; B has 3 or 4 O at 1.34–1.50 Å.

The lowest states of the two searches for SrSnB10O17, in the potential:
group  atoms  Å³/atom  meV/atom
P1        58    13.01       0.0
P1        58    10.91       0.6
P1        58    12.07       1.1
P1        58    10.81       1.3
P1        58    12.54       1.6
P1        58    11.48       2.5
P1        58     9.84       2.5
P1        58     9.53       2.6
P1        58    12.52       2.6
P1        58    10.77       2.7
P1        58    10.41       4.6
P1        58     9.94       5.3

The lowest of them:
P1; a 8.878, b 9.173, c 9.970, α 68.9, β 84.7, γ 88.8
Sr 0.977 0.285 0.422
Sr 0.556 0.835 0.474
Sn 0.323 0.866 0.115
Sn 0.977 0.676 0.022
B 0.667 0.461 0.504
B 0.931 0.885 0.518
B 0.387 0.105 0.537
B 0.153 0.516 0.528
B 0.215 0.559 0.254
B 0.322 0.300 0.307
B 0.692 0.460 0.747
B 0.790 0.699 0.729
B 0.920 0.849 0.282
B 0.739 0.655 0.265
B 0.256 0.099 0.760
B 0.154 0.333 0.766
B 0.705 0.221 0.713
B 0.757 0.969 0.685
B 0.577 0.245 0.334
B 0.785 0.436 0.194
B 0.263 0.865 0.715
B 0.211 0.594 0.719
B 0.492 0.595 0.330
B 0.158 0.914 0.348
O 0.640 0.536 0.614
O 0.917 0.733 0.638
O 0.277 0.187 0.436
O 0.124 0.544 0.392
O 0.370 0.161 0.657
O 0.101 0.373 0.631
O 0.785 0.542 0.396
O 0.844 0.871 0.400
O 0.857 0.778 0.201
O 0.187 0.183 0.839
O 0.218 0.407 0.243
O 0.749 0.548 0.816
O 0.714 0.061 0.762
O 0.725 0.290 0.285
O 0.234 0.708 0.772
O 0.308 0.907 0.314
O 0.935 0.439 0.157
O 0.367 0.624 0.257
O 0.693 0.299 0.808
O 0.693 0.819 0.733
O 0.468 0.314 0.245
O 0.161 0.680 0.132
O 0.199 0.950 0.794
O 0.176 0.448 0.819
O 0.591 0.723 0.289
O 0.068 0.903 0.242
O 0.358 0.933 0.596
O 0.227 0.618 0.574
O 0.086 0.929 0.469
O 0.521 0.463 0.440
O 0.719 0.302 0.569
O 0.863 0.009 0.569
O 0.712 0.577 0.161
O 0.541 0.123 0.462
Sr has 6 or 9 O at 2.39–2.83 Å; Sn has 3 or 4 O at 2.06–2.57 Å; B has 3 or 4 O at 1.34–1.51 Å.

The lowest states of the two searches for Sr2SnB8O15, in the potential:
group  atoms  Å³/atom  meV/atom
P1        26    10.63       0.0
P1        26    10.52       1.9
P1        26    12.31       8.3
P1        26    11.81       9.7
P1        52    12.28      14.0
P1        26    12.04      15.9
P1        26    12.04      15.9
P1        52    12.09      19.9
P1        52    11.98      22.0
P1        26    12.18      22.7
P1        52    12.01      23.4
P1        52    12.22      25.8

The lowest of them:
P1; a 6.514, b 6.532, c 7.086, α 77.4, β 70.0, γ 85.6
Sr 0.139 0.270 0.610
Sr 0.623 0.483 0.071
Sn 0.027 0.686 0.175
B 0.174 0.349 0.051
B 0.584 0.954 0.335
B 0.252 0.761 0.491
B 0.507 0.259 0.800
B 0.593 0.578 0.541
B 0.840 0.871 0.586
B 0.714 0.216 0.455
B 0.685 0.958 0.948
O 0.019 0.467 0.985
O 0.680 0.170 0.891
O 0.344 0.953 0.436
O 0.893 0.086 0.499
O 0.032 0.726 0.538
O 0.742 0.827 0.811
O 0.640 0.856 0.151
O 0.289 0.200 0.948
O 0.676 0.154 0.286
O 0.681 0.799 0.487
O 0.546 0.486 0.751
O 0.223 0.410 0.207
O 0.517 0.182 0.626
O 0.386 0.587 0.487
O 0.761 0.455 0.403
Sr has 7 or 8 O at 2.42–2.97 Å; Sn has 3 O at 2.14–2.30 Å; B has 3 or 4 O at 1.35–1.58 Å.

The lowest states of the two searches for SrSnB4O8, in the potential:
group  atoms  Å³/atom  meV/atom
P-1       28    11.43       0.0
P-1       28    11.43       0.0
P-1       28    11.44       3.2
P21       28    10.37       5.9
P21       28    10.37       5.9
P-1       56    12.03      13.8
P-1       28    12.35      13.9
Pc        28    10.16      14.8
Pc        28    10.16      14.8
P-1       28    10.18      18.5
P-1       28    11.77      20.7
P-1       28    11.65      21.6

The lowest of them:
P-1; a 5.022, b 8.002, c 9.016, α 116.0, β 90.5, γ 99.2
Sr 2i 0.051 0.728 0.729
Sn 2i 0.555 0.717 0.425
B 2i 0.840 0.850 0.140
B 2i 0.344 0.860 0.142
B 2i 0.539 0.670 0.884
B 2i 0.058 0.701 0.293
O 2i 0.303 0.742 0.239
O 2i 0.053 0.637 0.410
O 2i 0.375 0.035 0.808
O 2i 0.490 0.422 0.287
O 2i 0.320 0.728 0.965
O 2i 0.884 0.037 0.826
O 2i 0.828 0.735 0.239
O 2i 0.789 0.716 0.964
Sr has 8 O at 2.51–2.76 Å; Sn has 4 O at 2.10–2.49 Å; B has 3 or 4 O at 1.35–1.54 Å.
